# Phonons of Na2O in DFT: Na5SbO

Calculated with VASP (r²SCAN+rVV10) and phonopy.

## The displacements

| Run | Atom | Displacement (Å) | Energy above the undisplaced cell (meV) | Restoring force over displacement (eV/Å²) | Electronic steps |
| --- | --- | --- | --- | --- | --- |
| 1 | O 1 | 0.0107 0.0160 −0.0053 | 1.27 | 6.228 | 14 |
| 2 | Na 21 | 0.0107 0.0160 −0.0053 | 1.00 | 4.802 | 14 |
| 3 | Na 21 | −0.0107 −0.0160 0.0053 | 0.99 | 4.279 | 12 |
| 4 | O 1 | −0.0107 −0.0160 0.0053 | 1.27 | 6.229 | 14 |

## The run that the report quotes

```
DAV:   8    -0.330637811648E+03    0.32879E-04   -0.16026E-06   384   0.131E-02    0.236E-03
DAV:   9    -0.330637754877E+03    0.56771E-04   -0.14005E-06   360   0.572E-03    0.762E-04
DAV:  10    -0.330637748280E+03    0.65962E-05   -0.50593E-07   328   0.446E-03    0.356E-04
DAV:  11    -0.330637745597E+03    0.26837E-05   -0.11296E-07   328   0.248E-03    0.216E-04
DAV:  12    -0.330637742369E+03    0.32277E-05   -0.70911E-08   328   0.140E-03    0.146E-04
DAV:  13    -0.330637740293E+03    0.20762E-05   -0.17487E-08   312   0.783E-04    0.699E-05
DAV:  14    -0.330637738826E+03    0.14665E-05   -0.71730E-09   304   0.460E-04
   1 F= -.33063774E+03 E0= -.33063774E+03  d E =-.452594E-17
```

```
  FREE ENERGIE OF THE ION-ELECTRON SYSTEM (eV)
  ---------------------------------------------------
  free  energy   TOTEN  =      -330.63773883 eV

  energy  without entropy=     -330.63773883  energy(sigma->0) =     -330.63773883
 POSITION                                       TOTAL-FORCE (eV/Angst)
 -----------------------------------------------------------------------------------
      5.44871      8.17306     -2.72435         0.066599      0.099869     -0.033302
      0.00000      2.72970      2.72970         0.001559     -0.001865     -0.005826
     -0.00000      5.45940      5.45940        -0.000558     -0.003569      0.000365
     -0.00000      8.18910      8.18910         0.001701     -0.006551      0.008124
      2.72970     10.91880      8.18910        -0.000767      0.002553     -0.003648
      2.72970      2.72970      5.45940        -0.000618      0.004032     -0.003784
      2.72970      5.45940      8.18910         0.004747     -0.000063     -0.000244
      2.72970      8.18910     10.91880         0.000042     -0.001739      0.000567
      5.45940     10.91880     10.91880         0.001678     -0.001689     -0.004469
     -2.72970      5.45940      8.18910        -0.009926     -0.009616      0.000333
      2.72970      5.45940      2.72970         0.000029     -0.001731      0.000590
      2.72970      8.18910      5.45940         0.004607     -0.000105     -0.001615
      0.00000      5.45940     10.91880        -0.000575      0.000560     -0.000231
      5.45940      5.45940      5.45940         0.001541     -0.008003      0.008206
      5.45940      8.18910      8.18910        -0.000502     -0.002073      0.000218
     -2.72970      2.72970      5.45940        -0.004627      0.004542      0.005810
      5.45940      8.18910      2.72970        -0.000479      0.000689      0.001116
      0.00000      2.72970      8.18910        -0.002996      0.001592     -0.000529
      8.18910      8.18910      5.45940        -0.010148     -0.009806     -0.001085
      8.18910     10.91880      8.18910        -0.004710      0.003149      0.006001
      1.36485      1.36485      1.36485        -0.000746     -0.012261      0.002601
      1.36485      4.09455      4.09455        -0.007619     -0.001417      0.000347
      1.36485      6.82425      6.82425        -0.001474      0.002339     -0.000366
      1.36485      9.55395      9.55395        -0.009135      0.001312     -0.000930
     -1.36485      4.09455     12.28365         0.000395     -0.000698      0.001558
      4.09455      4.09455      6.82425        -0.012928     -0.008919      0.004822
      4.09455      6.82425      9.55395         0.006776      0.001829     -0.001589
      4.09455      9.55395     12.28365         0.008361      0.003170      0.003137
      1.36485      9.55395      4.09455         0.001589     -0.009279      0.001052
     -1.36485      6.82425      9.55395         0.009320      0.001985     -0.002126
      4.09455      6.82425      4.09455         0.007399      0.000613      0.001219
      4.09455      9.55395      6.82425        -0.007587     -0.002657     -0.000023
      1.36485      6.82425     12.28365        -0.007634     -0.001698     -0.003195
      6.82425      6.82425      6.82425         0.001525      0.004684     -0.001774
      6.82425      9.55395      9.55395        -0.007558      0.002960     -0.000087
     -1.36485      4.09455      6.82425        -0.004581      0.002305     -0.000577
      6.82425      9.55395      4.09455         0.010628     -0.000086     -0.000572
      1.36485      4.09455      9.55395         0.009105     -0.001582      0.002188
      4.09455      6.82425     -1.36485        -0.019459     -0.016475      0.008216
     -1.36485      1.36485      4.09455        -0.000330     -0.002121     -0.000806
      4.09455      4.09455      4.09455         0.006841     -0.002397     -0.001429
      4.09455      6.82425      6.82425        -0.001542      0.002516     -0.000393
      4.09455      9.55395      9.55395         0.008368      0.002464      0.000827
      4.09455     12.28365     12.28365        -0.017403     -0.012596     -0.002166
      1.36485      6.82425     15.01335        -0.001710     -0.010793      0.006844
      1.36485      4.09455      1.36485        -0.007530      0.003535     -0.000806
      1.36485      6.82425      4.09455        -0.009182      0.001300      0.002350
      1.36485      9.55395      6.82425         0.003202     -0.012758      0.004462
     -1.36485      4.09455      9.55395        -0.005329     -0.000598      0.003337
      6.82425      6.82425      4.09455        -0.006620      0.001459      0.001818
      6.82425      9.55395      6.82425         0.011423     -0.001429     -0.001073
      1.36485      4.09455     12.28365        -0.000426     -0.001927     -0.000857
     -1.36485      6.82425      6.82425         0.001425      0.004920     -0.001824
      4.09455      6.82425      1.36485         0.008353      0.002182     -0.002741
      4.09455      9.55395      4.09455        -0.006773     -0.001183     -0.001724
      1.36485      6.82425      9.55395        -0.008506      0.001010     -0.002685
      4.09455      4.09455      9.55395        -0.014308     -0.009854      0.004935
     -1.36485      4.09455      4.09455         0.008401     -0.000754     -0.000560
      1.36485      1.36485      4.09455         0.000292     -0.000508      0.001534
      1.36485      4.09455      6.82425         0.008377      0.001232      0.000454
 -----------------------------------------------------------------------------------
    total drift:                               -0.000340     -0.000763      0.000244
```

## Frequencies at the wave vectors that the supercell holds, in THz

(−0.200, 0.100, −0.300): 3.55 4.08 5.49 7.06 7.68 8.03 9.60 9.63 12.68

(0.000, 0.500, 0.500): 3.72 4.33 4.33 7.84 7.84 9.73 9.73 10.04 11.32

(0.300, −0.150, −0.050): 3.99 4.76 6.20 6.69 7.08 8.09 9.46 9.70 12.29

(0.500, −0.250, 0.250): 4.00 4.08 6.76 6.76 8.80 9.12 9.80 10.39 10.39

(−0.400, 0.200, 0.400): 4.03 4.49 5.91 7.21 8.50 8.62 9.71 10.01 11.28
